# Phonons of SrTiO3 in DFT: Sr6Ti3Ge2RuO18

Calculated with VASP (r²SCAN+rVV10) and phonopy.

## The displacements

| Run | Atom | Displacement (Å) | Energy above the undisplaced cell (meV) | Restoring force over displacement (eV/Å²) | Electronic steps |
| --- | --- | --- | --- | --- | --- |
| 1 | O 1 | −0.0100 0.0058 0.0163 | 1.34 | 6.223 | 11 |
| 2 | O 1 | −0.0100 −0.0058 −0.0163 | 2.31 | 13.491 | 11 |
| 3 | O 1 | 0.0000 −0.0115 0.0163 | 3.00 | 13.923 | 11 |
| 4 | Ti 49 | −0.0100 0.0058 0.0163 | 3.34 | 20.600 | 11 |
| 5 | Sr 65 | −0.0100 0.0058 0.0163 | 1.16 | 6.357 | 11 |
| 6 | O 1 | 0.0100 −0.0058 −0.0163 | 0.95 | 6.170 | 11 |
| 7 | O 1 | 0.0100 0.0058 0.0163 | 2.90 | 13.457 | 11 |
| 8 | O 1 | −0.0000 0.0115 −0.0163 | 2.36 | 13.787 | 11 |
| 9 | Ti 49 | 0.0100 −0.0058 −0.0163 | 4.82 | 21.170 | 11 |
| 10 | Sr 65 | 0.0100 −0.0058 −0.0163 | 1.21 | 6.420 | 11 |

## The run that the report quotes

```
DAV:   5    -0.111074408273E+04   -0.22674E-02   -0.37604E-02 11384   0.125E+00    0.327E-01
DAV:   6    -0.111074469220E+04   -0.60947E-03   -0.10002E-02 11984   0.360E-01    0.255E-01
DAV:   7    -0.111074453560E+04    0.15660E-03   -0.18040E-03 11200   0.175E-01    0.683E-02
DAV:   8    -0.111074454897E+04   -0.13369E-04   -0.36078E-04 11864   0.769E-02    0.842E-02
DAV:   9    -0.111074454881E+04    0.16093E-06   -0.49584E-05  9560   0.353E-02    0.314E-02
DAV:  10    -0.111074454340E+04    0.54119E-05   -0.86908E-06  5936   0.180E-02    0.333E-02
DAV:  11    -0.111074454140E+04    0.19942E-05   -0.25961E-06  4872   0.161E-02
   1 F= -.11107445E+04 E0= -.11107445E+04  d E =-.397440E-12
```

```
  FREE ENERGIE OF THE ION-ELECTRON SYSTEM (eV)
  ---------------------------------------------------
  free  energy   TOTEN  =     -1110.74454140 eV

  energy  without entropy=    -1110.74454140  energy(sigma->0) =    -1110.74454140
 POSITION                                       TOTAL-FORCE (eV/Angst)
 -----------------------------------------------------------------------------------
     -9.59968     -3.88692      5.65818         0.014453      0.004697      0.006409
     -6.84138     -2.29442     -3.34897        -0.007100      0.005151     -0.013298
     -6.84138      0.89059      5.65818         0.002338     -0.011921      0.004393
     -4.08309     -3.88692      5.65818        -0.009017      0.005860     -0.009125
     -6.84138     -5.47942      1.15460        -0.031659      0.009736     -0.024155
     -9.59968     -0.70191      1.15460        -0.003581      0.003004     -0.018379
     -4.08309     -0.70191      1.15460        -0.023596      0.025292     -0.025085
     -6.84138     -2.29442     10.16176         0.006728     -0.003173     -0.050907
     -9.70838     -5.47942      7.90997         0.024256      0.019922     -0.025854
     -6.95009     -3.88691     -1.09718        -0.000041      0.004305     -0.018534
     -6.95009     -0.70191      7.90997         0.053056      0.011602     -0.070170
     -4.19179     -5.47942      7.90997         0.002242      0.007452     -0.017250
     -6.95009     -7.07192      3.40639        -0.010239     -0.002879     -0.000517
     -9.70838     -2.29441      3.40639         0.009047      0.003338     -0.012455
     -4.19179     -2.29441      3.40639        -0.012426      0.005385      0.008046
     -6.95009     -3.88692     12.41355         0.009112     -0.000110     -0.012439
     -4.08292     -2.48299     -3.34897         0.010635      0.000224     -0.014478
     -6.84121     -4.07550      5.65818        -0.011940      0.007189      0.009413
     -1.32462     -4.07550      5.65818         0.008597      0.001695     -0.012486
     -4.08292      0.70201      5.65818        -0.011703     -0.004855     -0.001452
     -6.84121     -0.89049      1.15460         0.002610      0.005968     -0.016611
     -4.08292     -5.66800      1.15460        -0.002945     -0.021156     -0.026310
     -4.08292     -2.48300     10.16176         0.003340      0.003725     -0.018632
     -1.32462     -0.89049      1.15460         0.027318      0.018506     -0.027253
     -5.40771     -1.59260     -1.09718        -0.002644     -0.001405     -0.018775
     -8.16601     -3.18511      7.90997         0.026742     -0.054440     -0.072539
     -2.64942     -3.18511      7.90997        -0.002692     -0.005635     -0.017148
     -5.40771      1.59240      7.90997        -0.004617     -0.027704     -0.025218
     -8.16601     -0.00010      3.40639         0.002365     -0.009214     -0.012298
     -5.40771     -4.77761      3.40639        -0.010216      0.007507      0.008065
     -5.40771     -1.59260     12.41355         0.004636     -0.007934     -0.013050
     -2.64942     -0.00010      3.40639        -0.000208      0.011678      0.000371
     -4.19196     -4.07550     -1.09718         0.020544     -0.012283     -0.046600
     -6.95026     -5.66800      7.90997        -0.022740      0.023947     -0.023892
     -1.43367     -5.66800      7.90997        -0.004117      0.001288     -0.018594
     -4.19196     -0.89049      7.90997        -0.032429      0.006663     -0.023261
     -6.95026     -2.48299      3.40639        -0.010103      0.004991     -0.009320
     -4.19196     -7.26050      3.40639         0.004294     -0.011453      0.003499
     -4.19196     -4.07550     12.41355        -0.007816      0.003811     -0.013115
     -1.43367     -2.48299      3.40639         0.013779      0.001187      0.005356
     -8.38376     -6.37011      5.65818        -0.001162      0.013913     -0.000730
     -5.62547     -4.77760     -3.34897         0.002370     -0.008337     -0.014527
     -5.62547     -1.59260      5.65818        -0.012996      0.005781      0.008734
     -2.86717     -6.37011      5.65818         0.000857     -0.008330     -0.012212
     -5.62547     -7.96261      1.15460        -0.005895     -0.029756     -0.026107
     -8.38376     -3.18510      1.15460        -0.004012     -0.005595     -0.016715
     -2.86717     -3.18510      1.15460         0.020409      0.016385     -0.024045
     -5.62547     -4.77760     10.16176        -0.003221     -0.004621     -0.019058
     -8.26488     -1.59828      8.92158        -0.211732      0.122489      0.389260
     -5.51659     -6.37001      8.93791         0.022614     -0.016654      0.062817
     -5.51659     -3.18501     17.94507        -0.022460      0.010524      0.078890
     -2.75829     -1.59250      8.93791         0.025921     -0.008994      0.062201
     -5.51659     -3.18500      4.43433         0.024961     -0.012102      0.004794
     -8.27488     -4.77751     13.44149        -0.020985      0.014160      0.026325
     -2.75830     -4.77751     13.44149         0.015024     -0.008810      0.020177
     -5.51659     -0.00000     13.44149        -0.026167      0.010776      0.026034
     -8.27488     -4.77751      6.68612        -0.006309     -0.087888     -0.017687
     -5.51659     -3.18500     -2.32103         0.001723     -0.002228      0.049971
     -5.51659     -0.00000      6.68612         0.071902      0.038309     -0.013501
     -2.75829     -4.77751      6.68612         0.001751     -0.000539      0.041319
     -5.51659     -6.37001      2.18255         0.076584      0.040372     -0.011181
     -8.27488     -1.59250      2.18255         0.002105     -0.000984      0.041143
     -2.75829     -1.59250      2.18255        -0.007602     -0.092541     -0.013778
     -5.51659     -3.18501     11.18970        -0.003041      0.001541      0.045711
     -5.51659     -6.37001     -1.17350        -0.013417      0.007302      0.019573
     -8.27488     -1.59250     -1.17350         0.003642     -0.002367      0.004449
     -2.75829     -1.59250     -1.17350        -0.014256      0.008719      0.020634
     -5.51659     -3.18500      7.83366         0.049092     -0.025662     -0.002226
     -8.27488     -4.77750      3.33008         0.003761     -0.002263     -0.005178
     -5.51659     -3.18500     -5.67707        -0.003537      0.001933     -0.001865
     -5.51659      0.00000      3.33008         0.004009     -0.002167     -0.004932
     -2.75829     -4.77750      3.33008        -0.011114      0.006934     -0.043775
     -8.27488     -1.59250      5.58187        -0.012986      0.008262     -0.051457
     -5.51659     -6.37001      5.58187         0.003832     -0.002730     -0.003819
     -5.51659     -3.18500     14.58902        -0.003259      0.001805     -0.001369
     -2.75829     -1.59250      5.58187         0.004095     -0.002177     -0.004058
     -5.51659     -3.18500      1.07829         0.042530     -0.023126     -0.001608
     -8.27488     -4.77750     10.08545        -0.012166      0.004586      0.024249
     -2.75829     -4.77750     10.08545         0.004120     -0.002847      0.004740
     -5.51659      0.00000     10.08545        -0.009246      0.006964      0.022457
 -----------------------------------------------------------------------------------
    total drift:                               -0.000811      0.000102     -0.076713
```

## Frequencies at the wave vectors that the supercell holds, in THz

(0.000, 0.500, 0.500): 2.12 3.27 3.46 3.47 3.54 3.74 4.51 4.60 4.65 5.13 6.12 6.54 8.09 8.20 8.49 9.00 9.75 9.89 10.12 10.13 13.22 14.17 14.21 14.37 15.41 15.58 16.24 16.89 22.95 24.34

(0.500, 0.000, 0.500): 3.11 3.11 3.37 3.37 3.56 3.56 5.20 5.20 5.56 5.56 6.07 6.07 8.88 8.88 9.44 9.44 9.69 9.69 11.45 11.45 11.49 11.49 14.34 14.34 16.05 16.05 16.47 16.47 24.51 24.51

(0.000, 0.000, 0.500): 3.34 3.34 3.34 3.34 3.55 3.55 5.34 5.34 5.34 5.34 6.24 6.24 9.04 9.04 9.31 9.31 9.31 9.31 11.52 11.52 11.52 11.52 14.64 14.64 16.06 16.06 16.06 16.06 24.47 24.47
